# A search for the whole electrode reaction for F1-1: Cd5Bi6PbO18F6

Its self-consistent runs, the preliminary ones and those for corrections included. Energies and band edges depend on the cutoff and k-points, and different programs and functionals share no zero
| Program | Functional | Cutoff (eV) | Cell | Å³/atom | k-points | Energy (eV) | Pressure (GPa) | Largest force (eV/Å) |
| --- | --- | --- | --- | --- | --- | --- | --- | --- |
| VASP | r2scan+rvv10 (spin) | 500 | O8 | 12.975 | 12 | −45.84282 |  | 0.6843 |
| VASP | r2scan+rvv10 (spin) | 600 | O8 | 16.455 | 12 | −46.56322 | 0.073 | 0.0369 |
| VASP | r2scan+rvv10 (spin) | 600 | O8 | 16.382 | 9 | −46.56355 | 0.006 | 0.0039 |
| VASP | r2scan+rvv10 | 500 | O8 | 16.382 | 9 | −40.87446 |  | 0.2180 |
| VASP | r2scan+rvv10 (spin) | 500 | O8 | 16.382 | 9 | −46.54379 |  | 0.1064 |
| VASP | r2scan+rvv10 (spin) | 500 | O8 | 16.382 | 9 | −46.54180 |  | 0.0977 |
| VASP | r2scan+rvv10 (spin) | 500 | O16 | 16.382 | 9 | −93.07049 |  | 0.0945 |
| VASP | r2scan+rvv10 (spin) | 500 | O16 | 16.382 | 10 | −93.08611 |  | 0.0902 |
| VASP | r2scan+rvv10 (spin) | 600 | O8 | 16.382 | 26 | −46.56329 | −0.103 | 0.0045 |
| VASP | r2scan+rvv10 (spin) | 500 | O8 | 12.975 | 24 | −45.84319 |  | 0.6848 |
| VASP | r2scan+rvv10 (spin) | 500 | O8 | 12.975 | 24 | −46.15198 |  | 0.6853 |
| VASP | r2scan+rvv10 (spin) | 500 | O16 | 12.975 | 22 | −92.15458 |  | 0.7489 |
| VASP | r2scan+rvv10 (spin) | 500 | Cd1F2 | 12.960 | 10 | −32.92834 |  | 0.0000 |
| VASP | r2scan+rvv10 | 600 | Cd1F2 | 12.898 | 8 | −32.92196 | −0.013 | 0.0000 |
| VASP | r2scan+rvv10 | 600 | Cd1F2 | 12.898 | 29 | −32.92253 | −0.048 | 0.0000 |
| VASP | r2scan+rvv10 (spin) | 500 | Cd8Bi4O18 | 13.874 | 7 | −528.67373 |  | 0.1068 |
| VASP | r2scan+rvv10 | 600 | Cd8Bi4O18 | 13.716 | 7 | −528.70293 | 0.042 | 0.0163 |
| VASP | r2scan+rvv10 (spin) | 500 | Cd8Bi4O18 | 13.716 | 10 | −528.70824 |  | 0.0151 |
| VASP | r2scan+rvv10 | 500 | Cd8Bi4O18 | 13.716 | 10 | −528.70824 |  | 0.0203 |
| VASP | r2scan+rvv10 | 600 | Cd8Bi4O18 | 13.716 | 19 | −528.70609 | −0.034 | 0.0227 |
| VASP | r2scan+rvv10 (spin) | 500 | Bi2O2F2 | 14.461 | 12 | −144.91643 |  | 0.0458 |
| VASP | r2scan+rvv10 | 600 | Bi2O2F2 | 14.320 | 9 | −144.91091 | −0.011 | 0.0057 |
| VASP | r2scan+rvv10 | 600 | Bi2O2F2 | 14.320 | 32 | −144.91186 | −0.003 | 0.0089 |
| VASP | r2scan+rvv10 (spin) | 500 | Cd4Pb2O8 | 13.456 | 12 | −253.37086 |  | 0.0620 |
| VASP | r2scan+rvv10 | 600 | Cd4Pb2O8 | 13.269 | 12 | −253.37929 | −0.004 | 0.0050 |
| VASP | r2scan+rvv10 | 600 | Cd4Pb2O8 | 13.269 | 38 | −253.39250 | 0.039 | 0.0064 |
| VASP | r2scan+rvv10 | 600 | Cd4Pb2O8 | 13.269 | 32 | −253.39234 | 0.037 | 0.0064 |
| VASP | r2scan+rvv10 (spin) | 500 | Li3Bi1 | 18.722 | 8 | −72.46453 |  | 0.0000 |
| VASP | r2scan+rvv10 | 600 | Li3Bi1 | 18.635 | 8 | −72.48126 | −0.002 | 0.0000 |
| VASP | r2scan+rvv10 | 600 | Li3Bi1 | 18.635 | 20 | −72.55106 | −0.133 | 0.0000 |
| VASP | r2scan+rvv10 (spin) | 500 | Li3Cd1 | 17.962 | 12 | −32.53094 |  | 0.0000 |
| VASP | r2scan+rvv10 | 600 | Li3Cd1 | 18.082 | 18 | −32.56748 | 0.026 | 0.0000 |
| VASP | r2scan+rvv10 | 600 | Li3Cd1 | 18.080 | 18 | −32.56830 | 0.004 | 0.0000 |
| VASP | r2scan+rvv10 | 600 | Li3Cd1 | 18.080 | 163 | −32.55837 | −0.056 | 0.0000 |
| VASP | r2scan+rvv10 (spin) | 500 | Li1F1 | 8.176 | 20 | −13.27824 |  | 0.0000 |
| VASP | r2scan+rvv10 | 600 | Li1F1 | 7.865 | 16 | −13.28396 | 0.098 | 0.0000 |
| VASP | r2scan+rvv10 | 600 | Li1F1 | 7.865 | 56 | −13.28395 | −0.220 | 0.0000 |
| VASP | r2scan+rvv10 (spin) | 500 | Li2O1 | 7.961 | 16 | −19.90133 |  | 0.0000 |
| VASP | r2scan+rvv10 | 600 | Li2O1 | 7.968 | 10 | −19.90801 | 0.002 | 0.0000 |
| VASP | r2scan+rvv10 | 600 | Li2O1 | 7.968 | 35 | −19.90823 | 0.003 | 0.0000 |
| VASP | r2scan+rvv10 (spin) | 500 | Li30Pb8 | 19.322 | 3 | −579.78256 |  | 0.0607 |
| VASP | r2scan+rvv10 | 600 | Li30Pb8 | 19.120 | 4 | −580.10909 | 0.016 | 0.0137 |
| VASP | r2scan+rvv10 | 600 | Li30Pb8 | 19.120 | 8 | −580.08056 | −0.078 | 0.0127 |
| VASP | r2scan+rvv10 (spin) | 500 | Li2Cd2 | 18.694 | 8 | −48.62604 |  | 0.0000 |
| VASP | r2scan+rvv10 | 600 | Li2Cd2 | 18.413 | 10 | −48.59906 | −0.004 | 0.0000 |
| VASP | r2scan+rvv10 (spin) | 500 | Li2Cd2 | 18.413 | 20 | −48.58553 |  | 0.0000 |
| VASP | r2scan+rvv10 | 500 | Li2Cd2 | 18.413 | 20 | −48.58490 |  | 0.0000 |
| VASP | r2scan+rvv10 | 600 | Li2Cd2 | 18.413 | 72 | −48.61948 | −0.465 | 0.0000 |
| VASP | r2scan+rvv10 (spin) | 500 | Li7Pb2 | 18.261 | 7 | −142.82864 |  | 0.0860 |
| VASP | r2scan+rvv10 | 600 | Li7Pb2 | 18.223 | 12 | −143.01987 | 0.019 | 0.0057 |
| VASP | r2scan+rvv10 | 600 | Li7Pb2 | 18.223 | 44 | −142.94911 | −0.068 | 0.0196 |
